# The study of a defect in HSE06 for S1: Cs2SrRhCl7

Its self-consistent runs, the preliminary ones and those for corrections included. Energies and band edges depend on the cutoff and k-points, and different programs and functionals share no zero. A gap that is reported also takes in k-points off these meshes
| Program | Functional | Cutoff (eV) | Cell | Å³/atom | k-points | Energy (eV) | Band edges on its mesh (eV) | Pressure (GPa) | Largest force (eV/Å) |
| --- | --- | --- | --- | --- | --- | --- | --- | --- | --- |
| Our DFT code | r2scan+rvv10 | 500 | Cs4Sr2Rh2Cl14 | 29.487 | 9 | −57873.21958 | 3.4886 5.5250 | −0.047 | 0.0153 |
| Our DFT code | r2scan+rvv10 | 500 | Cs4Sr2Rh2Cl14 | 29.376 | 9 | −57873.22114 | 3.5326 5.5557 | −0.000 | 0.0010 |
| Our DFT code | r2scan+rvv10 | 500 | Cs4Sr2Rh2Cl14 | 29.376 | 24 | −57873.22122 | 3.5223 5.5909 | −0.000 | 0.0010 |
| Our DFT code | r2scan (the frozen core as stored) | 500 | Cs4Sr2Rh2Cl14 | 29.376 | 9 | −57897.14868 | 3.5433 5.5830 | 0.771 | 0.0142 |
| Our DFT code | r2scan (the frozen core as stored) | 500 | Cs4Sr2Rh2Cl14 | 29.376 | 24 | −57897.14874 | 3.5332 5.6170 | 0.771 | 0.0142 |
| Our DFT code | r2scan (the frozen core as stored) | 500 | Cs4Sr2Rh2Cl14 | 29.376 | 24 | −57897.14874 | 3.5332 5.6170 |  |  |
| Our DFT code | hse06 (the frozen core as stored) | 500 | Cs4Sr2Rh2Cl14 | 29.376 | 4 | −57767.49923 | 2.6393 6.1880 |  |  |
| Our DFT code | r2scan (the frozen core as stored) | 500 | Cs4Sr2Rh2Cl14 | 29.376 | 16 | −57897.14874 | 3.5433 5.5830 | 0.771 | 0.0142 |
| VASP | r2scan | 330 | Cs4Sr2Rh2Cl14 | 29.376 | 16 | −306.17518 |  | 0.752 | 0.0124 |
| VASP | r2scan+rvv10 | 330 | Cs4Sr2Rh2Cl14 | 29.376 | 16 | −300.84309 |  | 0.029 | 0.0197 |
| Our DFT code | r2scan | 500 | Cs4Sr2Rh2Cl14 | 29.376 | 9 | −57897.16923 | 3.5471 5.5874 | 0.788 | 0.0114 |
| Our DFT code | r2scan | 500 | Cs4Sr2Rh2Cl14 | 29.376 | 24 | −57897.16930 | 3.5370 5.6215 | 0.788 | 0.0114 |
| Our DFT code | r2scan | 500 | Cs4Sr2Rh2Cl14 | 29.376 | 9 | −57897.16923 | 3.5471 5.5874 |  |  |
| Our DFT code | r2scan | 500 | Cs4Sr2Rh2Cl14 | 29.376 | 14 | −57897.16926 | 3.5471 5.5873 |  |  |

Its other runs
| Program | Run | Functional | Cutoff or basis | Atoms | k-mesh | Charge | Energy (eV) | Levels round the gap (eV) |
| --- | --- | --- | --- | --- | --- | --- | --- | --- |
| VASP | supercell | pbesol | 300 eV | 66 | one point |  | −266.68876 | 0.945 0.954 2.823 2.831 |
| VASP | supercell | pbesol | 300 eV | 66 | one point | -1 | −261.22764 | 1.048 1.137 2.791 2.899 |
| VASP | supercell | pbesol | 300 eV | 66 | one point | +1 | −262.96584 | 0.694 0.701 0.709 2.655 |
| VASP | supercell | pbesol | 300 eV | 66 | one point | +1 | −262.96552 | 0.696 0.702 0.709 2.654 |
| VASP | supercell | pbesol | 300 eV | 66 | one point | +1 | −262.91816 | 0.692 0.702 0.708 2.637 |
| VASP | supercell | pbesol | 300 eV | 66 | one point |  | −262.21508 | 0.821 0.824 2.715 2.746; 0.868 0.870 0.893 2.752 |
| VASP | supercell | pbesol | 300 eV | 66 | one point |  | −262.21397 | 0.823 0.826 2.719 2.751; 0.870 0.872 0.894 2.756 |
| VASP | supercell | r2scan+rvv10 | 330 eV | 66 | one point |  | −902.51315 | 0.557 0.559 2.743 2.749 |
| VASP | supercell | r2scan+rvv10 | 330 eV | 66 | one point | -1 | −907.50154 | 0.699 0.791 2.688 2.799 |
| VASP | supercell | r2scan+rvv10 | 330 eV | 66 | one point | +1 | −908.50187 | 0.331 0.340 0.348 2.544 |
| VASP | supercell | r2scan+rvv10 | 330 eV | 66 | one point |  | −908.14518 | 0.482 0.486 2.579 2.661; 0.537 0.538 0.567 2.612 |
| VASP | supercell distorted for a carrier | pbesol | 300 eV | 66 | one point | -1 | −261.04258 | 1.416 1.526 2.715 2.848 |
| VASP | supercell distorted for a carrier | pbesol | 300 eV | 66 | one point | -1 | −261.02271 | 1.444 1.549 2.709 2.846 |
| VASP | supercell distorted for a carrier | pbesol | 300 eV | 66 | one point | -1 | −260.99667 | 1.462 1.571 2.704 2.843 |
| VASP | supercell distorted for a carrier | pbesol | 300 eV | 66 | one point | -1 | −261.02499 | 1.408 1.527 2.710 2.847 |
| VASP | supercell distorted for a carrier | pbesol | 300 eV | 66 | one point | -1 | −261.02061 | 1.441 1.552 2.712 2.847 |
| VASP | supercell distorted for a carrier | r2scan+rvv10 | 330 eV | 66 | one point | -1 | −907.28627 | 1.100 1.211 2.632 2.756 |
| VASP | supercell | pbesol | 300 eV | 66 | one point | -1 | −261.23795 | 1.065 1.159 2.793 2.897 |
| VASP | supercell | pbesol | 300 eV | 66 | one point |  | −266.68594 | 0.950 0.957 2.830 2.836 |
| VASP | supercell | hse06 | 330 eV | 66 | one point | -1 | −297.99642 | −0.224 −0.135 3.157 3.265 |
| VASP | supercell | hse06 | 330 eV | 66 | one point |  | −303.56755 | −0.378 −0.344 3.212 3.224 |
| VASP | supercell | hse06 | 330 eV | 66 | one point |  | −298.08973 | −0.267 −0.235 2.368 2.398; −0.255 −0.194 0.299 2.586 |
